# Thermodynamic integration for F1-1: K6CaPbSe4O12F2

Its self-consistent runs, the preliminary ones and those for corrections included. Energies and band edges depend on the cutoff and k-points, and different programs and functionals share no zero
| Program | Functional | Cutoff (eV) | Cell | Å³/atom | k-points | Energy (eV) | Pressure (GPa) | Largest force (eV/Å) |
| --- | --- | --- | --- | --- | --- | --- | --- | --- |
| VASP | r2scan+rvv10 | 600 | K12Ca2Pb2Se8O24F4 | 16.963 | 7 | −592.10212 | −0.027 | 0.0520 |
| VASP | r2scan+rvv10 | 600 | K24Ca4Pb4Se16O48F8 | 18.605 | 3 | −1165.52519 | 0.588 | 5.2434 |
| VASP | r2scan+rvv10 | 600 | K24Ca4Pb4Se16O48F8 | 26.273 | 3 | −1136.34274 | −0.778 | 7.6421 |
| VASP | r2scan+rvv10 | 600 | K12Ca2Pb2Se8O24F4 | 20.386 | 3 | −578.55660 | −1.253 | 7.2363 |
| VASP | r2scan+rvv10 | 600 | K24Ca4Pb4Se16O48F8 | 17.581 | 2 | −1178.07601 | 0.183 | 3.8712 |
| VASP | r2scan+rvv10 | 600 | K24Ca4Pb4Se16O48F8 | 19.368 | 3 | −1159.49496 | −0.349 | 9.3104 |
| VASP | r2scan+rvv10 | 600 | K24Ca4Pb4Se16O48F8 | 18.859 | 3 | −1166.31367 | −0.706 | 5.1890 |
| VASP | r2scan+rvv10 | 600 | K12Ca2Pb2Se8O24F4 | 25.926 | 3 | −572.47337 | −0.662 | 6.6091 |
| VASP | r2scan+rvv10 | 600 | K24Ca4Pb4Se16O48F8 | 19.329 | 2 | −1164.01958 | −1.059 | 4.4471 |
| VASP | r2scan+rvv10 | 600 | K24Ca4Pb4Se16O48F8 | 19.070 | 3 | −1167.28547 | −1.011 | 9.1602 |
| VASP | r2scan+rvv10 | 600 | K24Ca4Pb4Se16O48F8 | 19.569 | 3 | −1168.07108 | −1.077 | 5.1179 |
| VASP | r2scan+rvv10 | 600 | K12Ca2Pb2Se8O24F4 | 18.147 | 3 | −588.34181 | −1.678 | 3.5096 |
| VASP | r2scan+rvv10 | 600 | K24Ca4Pb4Se16O48F8 | 18.336 | 2 | −1173.03368 | −0.550 | 4.6242 |
| VASP | r2scan+rvv10 | 600 | K24Ca4Pb4Se16O48F8 | 20.848 | 3 | −1155.13227 | −1.819 | 5.4676 |
